# Phonons of Ta2O5 in DFT: Ta4Se3O19

Calculated with VASP (r²SCAN+rVV10) and phonopy.

## The displacements

| Run | Atom | Displacement (Å) | Energy above the undisplaced cell (meV) | Restoring force over displacement (eV/Å²) | Electronic steps |
| --- | --- | --- | --- | --- | --- |
| 1 | O 1 | 0.0097 0.0141 0.0104 | 3.55 | 15.256 | 10 |
| 2 | O 1 | −0.0097 0.0141 −0.0104 | 2.69 | 13.237 | 10 |
| 3 | O 1 | −0.0050 0.0000 0.0194 | 2.79 | 12.422 | 10 |
| 4 | O 25 | 0.0097 0.0141 0.0104 | 3.29 | 14.865 | 10 |
| 5 | O 25 | −0.0050 0.0000 0.0194 | 1.42 | 6.190 | 10 |
| 6 | O 37 | 0.0097 0.0141 0.0104 | 5.65 | 25.067 | 10 |
| 7 | O 37 | −0.0097 0.0141 −0.0104 | 1.75 | 7.883 | 10 |
| 8 | O 37 | −0.0050 0.0000 0.0194 | 5.56 | 24.898 | 10 |
| 9 | Ta 61 | 0.0097 0.0141 0.0104 | 6.24 | 28.661 | 10 |
| 10 | Ta 61 | −0.0097 0.0141 −0.0104 | 7.22 | 35.371 | 10 |
| 11 | Ta 61 | −0.0050 0.0000 0.0194 | 7.32 | 35.079 | 10 |
| 12 | O 1 | −0.0097 −0.0141 −0.0104 | 2.98 | 15.608 | 10 |
| 13 | O 1 | 0.0097 −0.0141 0.0104 | 3.03 | 13.582 | 10 |
| 14 | O 1 | 0.0050 0.0000 −0.0194 | 2.48 | 12.108 | 10 |
| 15 | O 25 | −0.0097 −0.0141 −0.0104 | 3.17 | 15.590 | 10 |
| 16 | O 37 | −0.0097 −0.0141 −0.0104 | 4.95 | 26.162 | 10 |
| 17 | O 37 | 0.0097 −0.0141 0.0104 | 1.76 | 7.872 | 10 |
| 18 | O 37 | 0.0050 0.0000 −0.0194 | 5.02 | 26.206 | 10 |
| 19 | Ta 61 | −0.0097 −0.0141 −0.0104 | 5.66 | 29.003 | 10 |
| 20 | Ta 61 | 0.0097 −0.0141 0.0104 | 7.06 | 34.262 | 10 |
| 21 | Ta 61 | 0.0050 0.0000 −0.0194 | 7.37 | 36.558 | 10 |
| 22 | O 25 | 0.0050 0.0000 −0.0194 | 1.42 | 6.190 | 10 |

## The run that the report quotes

```
DAV:   4    -0.182634784558E+04   -0.28878E-03   -0.14596E-02  1336   0.563E-01    0.196E+00
DAV:   5    -0.182634819304E+04   -0.34747E-03   -0.91807E-03  1208   0.272E-01    0.154E+00
DAV:   6    -0.182634758545E+04    0.60759E-03   -0.34667E-03  1408   0.269E-01    0.307E-01
DAV:   7    -0.182634757034E+04    0.15106E-04   -0.36017E-04  1264   0.721E-02    0.620E-02
DAV:   8    -0.182634755844E+04    0.11903E-04   -0.59191E-05  1216   0.216E-02    0.456E-02
DAV:   9    -0.182634755262E+04    0.58184E-05   -0.33430E-06   624   0.125E-02    0.875E-03
DAV:  10    -0.182634755135E+04    0.12691E-05   -0.36108E-06   608   0.409E-03
   1 F= -.18263476E+04 E0= -.18263476E+04  d E =-.398742E-47
```

```
  FREE ENERGIE OF THE ION-ELECTRON SYSTEM (eV)
  ---------------------------------------------------
  free  energy   TOTEN  =     -1826.34755135 eV

  energy  without entropy=    -1826.34755135  energy(sigma->0) =    -1826.34755135
 POSITION                                       TOTAL-FORCE (eV/Angst)
 -----------------------------------------------------------------------------------
     -2.45104      9.33752     -0.68451        -0.028950     -0.010061     -0.066320
      2.57732      6.91519      4.66034        -0.009900     -0.005349     -0.010769
     -2.45104      4.49286     -0.68451        -0.005938      0.002993     -0.015784
     -3.82038      9.33752      4.65347        -0.017300     -0.010192      0.001456
      1.20798      6.91519      9.99832        -0.020556     -0.013492     -0.007739
     -3.82038      4.49286      4.65347        -0.016964     -0.006253     -0.008922
     -3.26199      6.91518     -1.99135         0.032628     -0.033507     -0.038127
      1.76637      4.49286      3.35350         0.008266     -0.031882     -0.012630
      1.76637      9.33751      3.35350         0.014342     -0.006260      0.011976
     -4.63134      6.91518      3.34663         0.008910     -0.001988      0.028223
      0.39702      4.49286      8.69148         0.011771      0.005041      0.031030
      0.39702      9.33751      8.69148         0.008429     -0.003123      0.006007
     -5.31601      7.61878      6.01562         0.004197      0.007083      0.029621
     -0.28765      5.19645     11.36047        -0.013103     -0.025067      0.022652
     -0.28765     10.04111     11.36047         0.008323      0.005627      0.010778
     -3.94667      7.61878      0.67764         0.018055     -0.016693      0.004451
      1.08170      5.19645      6.02249         0.032538      0.033679      0.003502
      1.08170     10.04111      6.02249         0.017414      0.006058      0.010060
     -4.50505     10.04111      7.32245        -0.045702      0.005396     -0.010459
      0.52331      7.61878     12.66730        -0.013466      0.005541     -0.007016
     -4.50505      5.19646      7.32245        -0.027579      0.024390     -0.001380
     -3.13571     10.04111      1.98448         0.002434      0.011530      0.006076
      1.89265      7.61878      7.32933        -0.013369      0.004954     -0.016562
     -3.13571      5.19646      1.98448         0.001868     -0.012251     -0.006404
     -1.71168      9.21982      6.67247        -0.013403     -0.007774      0.000646
     -1.71168     14.06447      6.67247        -0.031281     -0.014737      0.003165
     -1.71168      4.37516      6.67247        -0.035208     -0.000433      0.003669
     -0.34234      9.21982      1.33449         0.021717     -0.003221     -0.002816
     -0.34234     14.06447      1.33449         0.025657      0.008423      0.008050
     -0.34234      4.37516      1.33449         0.038642     -0.022811      0.008790
     -2.39635      5.31415      9.34146        -0.020406      0.009691      0.002561
     -2.39635     10.15881      9.34146        -0.008339      0.006815     -0.000928
     -2.39635      0.46950      9.34146        -0.004377      0.008196      0.005741
     -1.02701      5.31415      4.00348         0.005267      0.009975     -0.003361
     -1.02701     10.15881      4.00348         0.004760      0.006609      0.000219
     -1.02701      0.46950      4.00348         0.047025      0.043717     -0.030971
     -2.80443      6.98798      5.50461        -0.006900     -0.004472     -0.005437
     -2.80443     11.83263      5.50461        -0.005435     -0.014776     -0.014864
     -2.80443      2.14332      5.50461        -0.010747     -0.008240     -0.015109
     -1.43509      6.98798      0.16664         0.009726     -0.033950     -0.047565
     -1.43509     11.83263      0.16664         0.001526     -0.016599     -0.023201
     -1.43509      2.14332      0.16664         0.002907     -0.012006     -0.009602
      0.75041      2.14332      2.50235        -0.022945      0.129090     -0.310624
      0.75041      6.98798      2.50235         0.003079     -0.017913      0.019198
      0.75041     11.83263      2.50235         0.007628      0.003977      0.007606
     -0.61893      2.14332      7.84033        -0.007483     -0.034234      0.060464
     -0.61893      6.98798      7.84033         0.000203     -0.014768      0.020453
     -0.61893     11.83263      7.84033        -0.003349     -0.035418      0.040856
      0.06574      2.70133      5.17134         0.050405     -0.032588     -0.003419
      0.06574      7.54599      5.17134         0.001957      0.015794      0.018248
      0.06574     12.39065      5.17134         0.005974     -0.011129     -0.003176
     -1.30360      2.70133     10.50932        -0.010248      0.033533      0.063288
     -1.30360      7.54599     10.50932         0.001682      0.011462      0.017085
     -1.30360     12.39065     10.50932        -0.002797      0.033263      0.039936
     -3.48910      7.54599      8.17360        -0.013898      0.013170     -0.013575
     -3.48910     12.39065      8.17360        -0.007402      0.006108     -0.013084
     -3.48910      2.70133      8.17360        -0.004803      0.010145     -0.010271
     -2.11976      7.54599      2.83562         0.003367      0.009713     -0.009703
     -2.11976     12.39065      2.83562         0.000912      0.020206     -0.024861
     -2.11976      2.70133      2.83562         0.005834      0.027266     -0.035746
     -4.28174      8.45779     -1.28402        -0.174326     -0.113897      0.706231
      0.74165      6.03547      4.08020        -0.023955     -0.008764      0.014971
      0.74165     10.88012      4.08020        -0.027291     -0.007661      0.014155
     -5.65606      8.45779      4.07333         0.012454     -0.022332     -0.072023
     -0.62769      6.03547      9.41818         0.007741     -0.007440     -0.021094
     -0.62769     10.88012      9.41818         0.004752     -0.013342     -0.021916
     -1.42632      6.03547     -1.41122         0.069056     -0.040767      0.039186
     -1.42632     10.88012     -1.41122         0.029465      0.003777      0.029180
      3.60204      8.45779      3.93363         0.009133     -0.012873     -0.011281
     -2.79566      6.03547      3.92676         0.007452     -0.007909     -0.010557
     -2.79566     10.88012      3.92676         0.006150     -0.014502     -0.010865
      2.23270      8.45779      9.27161         0.050988     -0.029727      0.030422
     -3.48034      8.49850      6.59575         0.044613      0.003081     -0.021951
      1.54803      6.07617     11.94060         0.043621      0.031139      0.000131
     -3.48034      3.65385      6.59575         0.041181      0.002273     -0.008695
     -2.11099      8.49850      1.25777        -0.103823     -0.007986      0.001166
      2.91737      6.07617      6.60262        -0.030137     -0.004638      0.012900
     -2.11099      3.65385      1.25777        -0.034845      0.014937      0.017962
     -1.31237      3.65385     12.08717         0.058060      0.167206     -0.114471
     -1.31237      8.49850     12.08717        -0.014119      0.018386     -0.007344
     -6.34073      6.07617      6.74232        -0.005166     -0.057784     -0.075917
      0.05698      3.65385      6.74919         0.004646     -0.075572     -0.127681
      0.05698      8.49850      6.74919        -0.001718      0.008869     -0.004091
     -4.97138      6.07617      1.40434         0.040472      0.117267     -0.063801
 -----------------------------------------------------------------------------------
    total drift:                                0.000098      0.000029     -0.000182
```

## Frequencies at the wave vectors that the supercell holds, in THz

(−0.333, 0.500, 0.167): 2.07 2.07 2.71 2.71 3.19 3.19 4.59 4.59 5.57 5.57 6.32 6.32 7.48 7.48 7.85 7.85 8.32 8.32 9.87 9.87 10.90 10.90 11.80 11.80 12.12 12.12 13.37 13.37 13.82 13.82 14.77 14.77 15.19 15.19 18.12 18.12 20.35 20.35 26.80 26.80 27.88 27.88

(−0.333, 0.000, −0.333): 2.24 2.70 2.85 3.29 3.55 4.33 4.49 4.56 4.92 5.51 5.81 6.35 6.54 7.01 7.75 7.94 8.39 8.99 9.15 10.00 10.08 10.61 11.50 11.53 12.01 12.78 13.45 13.68 13.91 14.40 14.83 15.41 15.58 15.91 17.81 19.85 21.33 21.33 22.49 25.41 28.99 29.38

(0.000, 0.500, 0.500): 2.52 2.52 3.98 3.98 4.32 4.32 4.93 4.93 5.10 5.10 5.52 5.52 7.13 7.13 7.15 7.15 8.47 8.47 10.22 10.22 11.00 11.00 11.67 11.67 12.32 12.32 13.56 13.56 14.01 14.01 14.73 14.73 15.85 15.85 18.53 18.53 20.45 20.45 26.94 26.94 28.59 28.59

Further known sources of error: the phonons' missing dipole–dipole term.
